# Phonons of ScPO4 in DFT: Ca3Sc2P4O16

Calculated with VASP (r²SCAN+rVV10) and phonopy.

## The displacements

| Run | Atom | Displacement (Å) | Energy above the undisplaced cell (meV) | Restoring force over displacement (eV/Å²) | Electronic steps |
| --- | --- | --- | --- | --- | --- |
| 1 | O 1 | −0.0120 0.0120 0.0106 | 2.34 | 11.805 | 10 |
| 2 | O 1 | 0.0120 −0.0120 0.0106 | 6.42 | 33.984 | 11 |
| 3 | P 65 | −0.0120 0.0120 0.0106 | 12.39 | 62.470 | 10 |
| 4 | Sc 81 | −0.0120 0.0120 0.0106 | 2.88 | 14.897 | 10 |
| 5 | O 1 | 0.0120 −0.0120 −0.0106 | 2.18 | 11.846 | 10 |
| 6 | O 1 | −0.0120 0.0120 −0.0106 | 6.53 | 31.798 | 10 |
| 7 | P 65 | 0.0120 −0.0120 −0.0106 | 12.39 | 62.483 | 10 |
| 8 | Sc 81 | 0.0120 −0.0120 −0.0106 | 2.88 | 14.901 | 10 |

## The run that the report quotes

```
DAV:   4    -0.103763912674E+04   -0.13156E-01   -0.18767E-01  1536   0.185E+00    0.865E-01
DAV:   5    -0.103762281122E+04    0.16316E-01   -0.48778E-02  1488   0.978E-01    0.190E-01
DAV:   6    -0.103762307481E+04   -0.26359E-03   -0.86963E-03  1576   0.382E-01    0.114E-01
DAV:   7    -0.103762301264E+04    0.62175E-04   -0.23090E-04  1328   0.824E-02    0.577E-02
DAV:   8    -0.103762297344E+04    0.39192E-04   -0.15478E-04  1440   0.373E-02    0.141E-02
DAV:   9    -0.103762296248E+04    0.10966E-04   -0.21264E-05  1072   0.213E-02    0.958E-03
DAV:  10    -0.103762296407E+04   -0.15865E-05   -0.28614E-06   672   0.148E-02
   1 F= -.10376230E+04 E0= -.10376230E+04  d E =-.905419E-17
```

```
  FREE ENERGIE OF THE ION-ELECTRON SYSTEM (eV)
  ---------------------------------------------------
  free  energy   TOTEN  =     -1037.62296407 eV

  energy  without entropy=    -1037.62296407  energy(sigma->0) =    -1037.62296407
 POSITION                                       TOTAL-FORCE (eV/Angst)
 -----------------------------------------------------------------------------------
      0.00000      1.18658      1.91809        -0.009556     -0.010443      0.002174
     -3.28155      4.46813      4.81036         0.009046      0.003960      0.014184
      3.28155     -2.09498      4.81036        -0.000273     -0.016626      0.001944
      0.00000      1.18658      7.70264        -0.000719     -0.007485      0.005114
      3.28155      4.46813     -0.97419         0.000267     -0.010683     -0.001787
     -0.00000      7.74969      1.91809        -0.001257     -0.013643      0.011572
      6.56311      1.18658      1.91809        -0.004997     -0.020571     -0.008928
      3.28155      4.46813      4.81036        -0.000940     -0.002437      0.011580
      2.09498      0.00000      0.47195         0.151907     -0.063258     -0.011273
     -1.18658      3.28155      3.36422         0.004182      0.003431      0.008814
      5.37653     -3.28155      3.36422         0.008210      0.001665     -0.000116
      2.09498      0.00000      6.25650         0.012087     -0.000873      0.014177
      5.37653      3.28155     -2.42033         0.012651     -0.003036      0.007519
      2.09498      6.56311      0.47195         0.009453      0.002059      0.003862
      8.65808      0.00000      0.47195        -0.000968      0.000515      0.001639
      5.37653      3.28155      3.36422         0.026385      0.003477      0.009434
      4.46813     -0.00000      0.47195         0.422858     -0.059702     -0.321449
      1.18658      3.28155      3.36422        -0.027167      0.007125      0.015196
      7.74969     -3.28155      3.36422        -0.011939      0.001188      0.002478
      4.46813     -0.00000      6.25650        -0.008430     -0.000849      0.012595
      7.74969      3.28155     -2.42033        -0.009125     -0.002043      0.005916
      4.46813      6.56311      0.47195        -0.012247      0.002041      0.004728
     11.03124      0.00000      0.47195        -0.016370      0.000517      0.005200
      7.74969      3.28155      3.36422        -0.003224     -0.000757      0.003824
      3.28155      2.09498     -0.97419         0.008970     -0.007028     -0.000209
      0.00000      5.37653      1.91809        -0.002717      0.017276      0.011972
      6.56311     -1.18658      1.91809        -0.011323      0.013294     -0.009454
      3.28155      2.09498      4.81036        -0.000302      0.022210      0.024315
      6.56311      5.37653     -3.86646        -0.003434      0.003525      0.001791
      3.28155      8.65808     -0.97419         0.000290      0.020164      0.008825
      9.84466      2.09498     -0.97419        -0.000922      0.010092      0.004410
      6.56311      5.37653      1.91809         0.000762      0.011219      0.005508
      1.18658      0.00000      3.86646        -0.025383     -0.008826      0.003930
     -2.09498      3.28155      6.75874        -0.010947      0.009732     -0.007719
      4.46813     -3.28155      6.75874        -0.014156      0.000639     -0.004879
      1.18658     -0.00000      9.65101        -0.005157      0.000251     -0.008109
      4.46813      3.28155      0.97419        -0.001128      0.004930     -0.018955
      1.18658      6.56311      3.86646        -0.019230      0.000928      0.001461
      7.74969     -0.00000      3.86646        -0.011021     -0.000270     -0.011853
      4.46813      3.28155      6.75874        -0.008080      0.001209      0.001517
      3.28155     -1.18658      2.42033         0.062670     -0.124478     -0.024107
      0.00000      2.09498      5.31260        -0.003469      0.017650     -0.001383
      6.56311     -4.46813      5.31260        -0.001707      0.013331     -0.009974
      3.28155     -1.18658      8.20488         0.000854      0.009531      0.004133
      6.56311      2.09498     -0.47195        -0.003495     -0.004584     -0.000628
      3.28155      5.37653      2.42033        -0.000522      0.022830     -0.008466
      9.84466     -1.18658      2.42033        -0.002051      0.012283     -0.006146
      6.56311      2.09498      5.31260         0.002965      0.008974     -0.002565
      3.28155      1.18658      2.42033         0.065647     -0.395183     -0.291996
      0.00000      4.46813      5.31260        -0.007237      0.005340      0.005091
      6.56311     -2.09498      5.31260        -0.001212     -0.009841     -0.007600
      3.28155      1.18658      8.20488         0.000883     -0.013179      0.002563
      6.56311      4.46813     -0.47195         0.000735     -0.018388     -0.006206
      3.28155      7.74969      2.42033        -0.000501     -0.005212     -0.004797
      9.84466      1.18658      2.42033        -0.002051     -0.009280     -0.005190
      6.56311      4.46813      5.31260         0.002016     -0.012579     -0.004196
      2.09498      3.28155      0.97419         0.008405      0.011161     -0.019458
     -1.18658      6.56311      3.86646        -0.000368      0.000235      0.014167
      5.37653      0.00000      3.86646         0.028805     -0.008901     -0.010269
      2.09498      3.28155      6.75874         0.004507      0.002717      0.001879
      5.37653      6.56311     -1.91809         0.001545     -0.000249     -0.001119
      2.09498      9.84466      0.97419         0.018360      0.003348     -0.008401
      8.65808      3.28155      0.97419         0.010517     -0.000828     -0.004511
      5.37653      6.56311      3.86646         0.011563      0.000937     -0.005635
      3.29356     -0.01200      1.43556        -0.725324      0.664356      0.785954
      0.00000      3.28155      4.33841         0.015809     -0.015734     -0.019572
      6.56311     -3.28155      4.33841         0.002830     -0.003059      0.009482
      3.28155      0.00000      7.23069        -0.002884      0.003005     -0.016312
      6.56311      3.28155     -1.44614        -0.002241      0.014944     -0.004632
      3.28155      6.56311      1.44614         0.001993     -0.009620      0.002646
      9.84466      0.00000      1.44614         0.009748     -0.001873      0.002489
      6.56311      3.28155      4.33841        -0.015050      0.002281     -0.004809
      3.28155      3.28155      0.00000        -0.010302      0.001179      0.034670
      0.00000      6.56311      2.89228         0.012651     -0.002248     -0.018339
      6.56311      0.00000      2.89228        -0.001283      0.010610      0.035005
      3.28155      3.28155      5.78455         0.002383     -0.012537     -0.018436
      0.00000      0.00000      2.89228         0.031758      0.010557     -0.002960
     -3.28155      3.28155      5.78455        -0.010639     -0.032352     -0.002862
      3.28155     -3.28155      5.78455         0.002258      0.002216     -0.001678
      0.00000      0.00000      8.67683        -0.002105     -0.002213     -0.001452
      0.00000      6.56311      0.00000        -0.003158     -0.000459     -0.002894
      3.28155      3.28155     -2.89228         0.000574      0.002923     -0.002831
      3.28155      3.28155      2.89228        -0.000908     -0.081238     -0.021300
      6.56311      0.00000      0.00000         0.081337      0.001323     -0.021708
     -3.28155      3.28155      2.89228         0.000518     -0.005365     -0.009280
      0.00000      0.00000      0.00000         0.014341      0.000902      0.012224
      0.00000      0.00000      5.78455         0.005158     -0.000709     -0.009103
      3.28155     -3.28155      2.89228        -0.000924     -0.014196      0.012470
      0.00000      3.28155      1.44614         0.014483     -0.012206      0.001766
     -3.28155      6.56311      4.33841        -0.056837      0.014846     -0.074549
      3.28155      0.00000      4.33841        -0.014160      0.056228     -0.073847
      0.00000      3.28155      7.23069         0.012093     -0.014724      0.001894
      3.28155      6.56311     -1.44614         0.005321     -0.005328      0.000600
      0.00000      9.84466      1.44614        -0.007339      0.007197     -0.002563
      6.56311      3.28155      1.44614        -0.009718      0.009550      0.005779
      3.28155      6.56311      4.33841         0.006700     -0.006808     -0.001985
 -----------------------------------------------------------------------------------
    total drift:                                0.000838      0.000779      0.000457
```

## Frequencies at the wave vectors that the supercell holds, in THz

(0.500, 0.500, 0.500): 3.38 3.38 5.89 5.89 6.97 6.97 7.10 7.10 7.50 7.50 7.66 7.66 10.04 10.04 10.08 10.08 10.10 10.10 10.86 10.86 14.96 14.96 15.81 15.81 17.89 17.89 19.87 19.87 29.61 29.61 30.21 30.21 31.71 31.71 34.09 34.09

(0.500, 0.000, 0.000): 4.54 4.55 5.19 5.24 5.28 5.39 6.85 7.12 7.79 8.85 9.04 9.33 9.37 9.71 9.91 10.50 10.57 10.59 11.03 11.99 14.83 15.75 15.95 16.28 16.76 16.99 20.04 20.67 30.09 30.11 30.17 30.88 31.03 31.14 32.36 35.67

(0.500, 0.500, 0.000): 4.94 4.94 5.43 5.43 6.71 6.71 6.85 6.85 7.43 7.43 8.33 8.33 9.19 9.19 9.70 9.70 10.47 10.47 11.42 11.42 15.82 15.82 16.16 16.16 16.93 16.93 20.03 20.03 30.28 30.28 30.33 30.33 32.69 32.69 33.13 33.13
